# The RPA on the volume for S1: LiAgH2O2

Its other runs
| Program | Run | Functional | Cutoff or basis | k-mesh | Å³/atom | Energy (eV) | With exact exchange (eV) | RPA correlation (eV) |
| --- | --- | --- | --- | --- | --- | --- | --- | --- |
| VASP | RPA | pbe orbitals | 540 eV | 12×6×6 | 9.621 | −55.01059 |  |  |
| VASP | RPA | pbe orbitals | 540 eV | 3×1×2 | 9.621 | −54.94918 |  |  |
| VASP | RPA | pbe orbitals | 540 eV | 4×2×2 | 9.621 | −54.98717 |  |  |
| VASP | RPA | pbe orbitals | 540 eV | 5×3×2 | 9.621 | −55.01014 |  |  |
| VASP | RPA | pbe orbitals | 540 eV | 12×6×6 | 8.705 | −54.61999 |  |  |
| VASP | RPA | pbe orbitals | 540 eV | 12×6×6 | 10.632 | −55.12028 |  |  |
| VASP | RPA | pbe orbitals | 540 eV | 3×1×2 | 8.705 | −54.55201 | −85.98537 | −109.37028 |
| VASP | RPA | pbe orbitals | 400 eV | 3×1×2 | 8.705 | −53.65395 | −85.31315 | −89.90295 |
| VASP | RPA | pbe orbitals | 400 eV | 4×2×2 | 8.705 | −53.64525 | −84.29942 | −90.27243 |
| VASP | RPA | pbe orbitals | 400 eV | 5×3×2 | 8.705 | −53.70639 | −84.03304 | −90.43717 |
| VASP | RPA | pbe orbitals | 540 eV | 4×2×2 | 8.705 | −54.58114 |  |  |
| VASP | RPA | pbe orbitals | 540 eV | 5×3×2 | 8.705 | −54.61962 |  |  |
| VASP | RPA | pbe orbitals | 540 eV | 3×1×2 | 10.632 | −55.06225 | −86.99834 | −108.46950 |
| VASP | RPA | pbe orbitals | 400 eV | 3×1×2 | 10.632 | −54.13748 | −86.30236 | −89.07204 |
| VASP | RPA | pbe orbitals | 400 eV | 4×2×2 | 10.632 | −54.19989 | −85.52392 | −89.32032 |
| VASP | RPA | pbe orbitals | 400 eV | 5×3×2 | 10.632 | −54.23147 | −85.30367 | −89.43228 |
| VASP | RPA | pbe orbitals | 540 eV | 4×2×2 | 10.632 | −55.10596 |  |  |
| VASP | RPA | pbe orbitals | 540 eV | 5×3×2 | 10.632 | −55.11985 |  |  |
